# More states and competing phases in DFT: K12Mg4Zn3Sn5F36

DFT here is VASP in r²SCAN+rVV10.

K5Mg2ZnSn2F15, as DFT relaxed it:
Pm; a 5.666, b 4.147, c 30.097, α 90.0, β 93.3, γ 90.0
K 1b 0.074 0.500 0.684
K 1b 0.561 0.500 0.778
K 1b 0.090 0.500 0.869
K 1b 0.618 0.500 0.960
K 1a 0.991 0.000 0.555
K 1a 0.891 0.000 0.189
K 1a 0.455 0.000 0.279
K 1a 0.981 0.000 0.370
K 1a 0.509 0.000 0.462
K 1b 0.094 0.500 0.052
Mg 1a 0.591 0.000 0.870
Mg 1a 0.119 0.000 0.961
Mg 1b 0.482 0.500 0.371
Mg 1b 0.009 0.500 0.463
Zn 1a 0.060 0.000 0.777
Zn 1b 0.955 0.500 0.278
Sn 1a 0.557 0.000 0.669
Sn 1b 0.509 0.500 0.569
Sn 1b 0.386 0.500 0.168
Sn 1a 0.617 0.000 0.069
F 1b 0.178 0.500 0.596
F 1a 0.359 0.000 0.917
F 1b 0.771 0.500 0.508
F 1a 0.300 0.000 0.731
F 1a 0.818 0.000 0.823
F 1b 0.272 0.500 0.510
F 1a 0.326 0.000 0.825
F 1a 0.860 0.000 0.914
F 1b 0.603 0.500 0.691
F 1a 0.790 0.000 0.729
F 1a 0.460 0.000 0.547
F 1b 0.591 0.500 0.870
F 1b 0.119 0.500 0.961
F 1a 0.890 0.000 0.643
F 1b 0.059 0.500 0.777
F 1a 0.280 0.000 0.093
F 1b 0.247 0.500 0.417
F 1a 0.880 0.000 0.006
F 1b 0.195 0.500 0.229
F 1b 0.717 0.500 0.326
F 1a 0.383 0.000 0.009
F 1b 0.224 0.500 0.325
F 1b 0.747 0.500 0.417
F 1b 0.034 0.500 0.144
F 1b 0.690 0.500 0.232
F 1b 0.567 0.500 0.047
F 1a 0.481 0.000 0.371
F 1a 0.010 0.000 0.463
F 1a 0.364 0.000 0.192
F 1a 0.959 0.000 0.279
K has 9 to 12 F at 2.60–3.01 Å; Mg has 6 F at 1.96–2.07 Å; Zn has 6 F at 1.98–2.07 Å; Sn has 4 or 5 F at 2.08–2.47 Å.

The relaxation of K5Mg2ZnSn2F15 on the coarser k-mesh, printed by the script:
step   energy/eV  volume/Å³  force/(eV/Å)  pressure/GPa  cycles
   1   -450.9492    711.053        0.4358         0.153      13
   2  -450.93764    696.926        0.4459         1.179      14
   3  -450.98731    705.639        0.0643        -0.002      13
   4  -450.98894    705.943        0.0205         0.006      19

VASP's OSZICAR for K5Mg2ZnSn2F15, on the final 6×4×1 k-mesh:
       N       E                     dE             d eps       ncg     rms          rms(c)
DAV:   1    -0.451025454660E+03   -0.45103E+03   -0.77003E+00 11640   0.315E+01    0.203E+00
DAV:   2    -0.451120754300E+03   -0.95300E-01   -0.26681E+00 12180   0.128E+01    0.195E+00
DAV:   3    -0.451096563975E+03    0.24190E-01   -0.19175E-01 12240   0.315E+00    0.162E+00
DAV:   4    -0.451035506221E+03    0.61058E-01   -0.49064E-02 12240   0.396E+00    0.612E-01
DAV:   5    -0.451008651099E+03    0.26855E-01   -0.84620E-02 12195   0.349E+00    0.361E-01
DAV:   6    -0.451010464732E+03   -0.18136E-02   -0.53440E-02 12150   0.131E+00    0.289E-01
DAV:   7    -0.451008176404E+03    0.22883E-02   -0.55785E-03 12195   0.600E-01    0.134E-01
DAV:   8    -0.451005647008E+03    0.25294E-02   -0.11823E-03 12240   0.637E-01    0.826E-02
DAV:   9    -0.451002915547E+03    0.27315E-02   -0.32314E-03 11730   0.115E+00    0.980E-02
DAV:  10    -0.451003274976E+03   -0.35943E-03   -0.48023E-03 12030   0.300E-01    0.486E-02
DAV:  11    -0.451003313288E+03   -0.38313E-04   -0.34494E-04 10680   0.112E-01    0.407E-02
DAV:  12    -0.451003323756E+03   -0.10468E-04   -0.19286E-05  5835   0.747E-02
   1 F= -.45100332E+03 E0= -.45100332E+03  d E =-.120130E-15

K6Mg2ZnSn2F16, as DFT relaxed it:
P1; a 5.596, b 5.601, c 26.861, α 85.2, β 88.3, γ 89.6
K 0.108 0.772 0.432
K 0.077 0.167 0.674
K 0.650 0.389 0.142
K 0.627 0.330 0.287
K 0.103 0.959 0.904
K 0.097 0.233 0.532
K 0.608 0.272 0.432
K 0.580 0.676 0.679
K 0.151 0.885 0.144
K 0.127 0.830 0.287
K 0.587 0.428 0.911
K 0.598 0.733 0.533
Mg 0.117 0.300 0.361
Mg 0.137 0.360 0.212
Mg 0.617 0.800 0.361
Mg 0.637 0.859 0.212
Zn 0.088 0.704 0.605
Zn 0.588 0.204 0.605
Sn 0.120 0.466 0.783
Sn 0.105 0.362 0.011
Sn 0.641 0.022 0.804
Sn 0.643 0.932 0.041
F 0.097 0.734 0.528
F 0.113 0.505 0.934
F 0.367 0.551 0.360
F 0.438 0.668 0.779
F 0.861 0.264 0.843
F 0.839 0.454 0.605
F 0.867 0.551 0.360
F 0.337 0.454 0.605
F 0.886 0.108 0.213
F 0.126 0.328 0.287
F 0.079 0.681 0.682
F 0.107 0.271 0.435
F 0.886 0.611 0.214
F 0.995 0.021 0.060
F 0.145 0.396 0.140
F 0.826 0.150 0.977
F 0.599 0.236 0.528
F 0.990 0.759 0.819
F 0.867 0.051 0.360
F 0.343 0.265 0.836
F 0.576 0.874 0.875
F 0.338 0.953 0.604
F 0.367 0.051 0.360
F 0.838 0.953 0.604
F 0.389 0.610 0.214
F 0.627 0.832 0.287
F 0.574 0.176 0.680
F 0.607 0.771 0.435
F 0.389 0.108 0.213
F 0.328 0.113 0.980
F 0.641 0.884 0.135
F 0.539 0.262 0.057
K has 7 to 12 F at 2.50–3.12 Å; Mg has 6 F at 1.93–2.07 Å; Zn has 6 F at 1.96–2.06 Å; Sn has 3 or 4 F at 2.02–2.36 Å.

The relaxation of K6Mg2ZnSn2F16 on the coarser k-mesh, printed by the script:
step   energy/eV  volume/Å³  force/(eV/Å)  pressure/GPa  cycles
   1  -484.35766    846.235        0.4534         0.132      13
   2  -484.35026    829.673        0.4618         0.901      15
   3  -484.39957    839.183        0.0918         0.068      11
   4  -484.40302    838.778        0.0684         0.043      11
   5  -484.40591    839.724         0.046        -0.062      13
   6  -484.40678     839.04        0.0479        -0.034      16
   7  -484.40881    838.639         0.028         0.023      13

VASP's OSZICAR for K6Mg2ZnSn2F16, on the final 4×4×1 k-mesh:
       N       E                     dE             d eps       ncg     rms          rms(c)
DAV:   1    -0.484448568075E+03   -0.48445E+03   -0.87627E+00 10110   0.238E+01    0.281E+00
DAV:   2    -0.484406240079E+03    0.42328E-01   -0.15392E+00 10230   0.117E+01    0.170E+00
DAV:   3    -0.484410230262E+03   -0.39902E-02   -0.18701E-01 10800   0.306E+00    0.128E+00
DAV:   4    -0.484411726085E+03   -0.14958E-02   -0.30321E-02 10725   0.155E+00    0.355E-01
DAV:   5    -0.484409961326E+03    0.17648E-02   -0.15251E-02 10800   0.114E+00    0.224E-01
DAV:   6    -0.484410277981E+03   -0.31666E-03   -0.48195E-03 10545   0.395E-01    0.148E-01
DAV:   7    -0.484409748817E+03    0.52916E-03   -0.68643E-04  9870   0.293E-01    0.638E-02
DAV:   8    -0.484409439815E+03    0.30900E-03   -0.33747E-04  9660   0.237E-01    0.259E-02
DAV:   9    -0.484409399286E+03    0.40528E-04   -0.30645E-04  8880   0.126E-01    0.159E-02
DAV:  10    -0.484409337802E+03    0.61485E-04   -0.35180E-05  5685   0.889E-02    0.109E-02
DAV:  11    -0.484409303873E+03    0.33929E-04   -0.38423E-05  5745   0.747E-02    0.596E-03
DAV:  12    -0.484409308074E+03   -0.42011E-05   -0.47118E-05  5805   0.574E-02
   1 F= -.48440931E+03 E0= -.48440931E+03  d E =-.323036E-15

K4MgZnSn2F12, as DFT relaxed it:
Pmn21; a 4.210, b 5.715, c 24.346, α 90.0, β 90.0, γ 90.0
K 2a 0.000 0.266 0.817
K 2a 0.000 0.723 0.933
K 2a 0.500 0.775 0.543
K 2a 0.500 0.227 0.661
Mg 2a 0.000 0.275 0.546
Zn 2a 0.500 0.222 0.932
Sn 2a 0.000 0.739 0.676
Sn 2a 0.500 0.755 0.799
F 2a 0.500 0.474 0.991
F 2a 0.500 0.472 0.875
F 2a 0.000 0.221 0.931
F 2a 0.000 0.525 0.603
F 2a 0.500 0.966 0.988
F 2a 0.500 0.275 0.546
F 2a 0.000 0.402 0.710
F 2a 0.000 0.024 0.601
F 2a 0.500 0.698 0.650
F 2a 0.500 0.962 0.873
F 2a 0.500 0.094 0.767
F 2a 0.000 0.795 0.825
K has 10 or 12 F at 2.62–3.05 Å; Mg has 6 F at 1.95–2.11 Å; Zn has 6 F at 1.98–2.11 Å; Sn has 5 F at 2.09–2.46 Å.

The relaxation of K4MgZnSn2F12 on the coarser k-mesh, printed by the script:
step   energy/eV  volume/Å³  force/(eV/Å)  pressure/GPa  cycles
   1  -373.59715    588.122        0.4293         0.282      11
   2   -373.5882    576.437        0.4289         1.009      15
   3  -373.63177     583.23         0.055        -0.001      15
   4  -373.63306    585.863        0.0256          -0.2      16

VASP's OSZICAR for K4MgZnSn2F12, on the final 6×4×1 k-mesh:
       N       E                     dE             d eps       ncg     rms          rms(c)
DAV:   1    -0.374482968405E+03   -0.37448E+03   -0.10837E+01  9480   0.511E+01    0.621E+00
DAV:   2    -0.373667037017E+03    0.81593E+00   -0.31699E+00  9984   0.294E+01    0.175E+00
DAV:   3    -0.373682414624E+03   -0.15378E-01   -0.86932E-01  9984   0.639E+00    0.149E+00
DAV:   4    -0.373683179918E+03   -0.76529E-03   -0.12196E-01  9936   0.484E+00    0.791E-01
DAV:   5    -0.373680959715E+03    0.22202E-02   -0.23445E-02  9936   0.226E+00    0.148E-01
DAV:   6    -0.373681538286E+03   -0.57857E-03   -0.53035E-03  9952   0.615E-01    0.149E-01
DAV:   7    -0.373681592359E+03   -0.54073E-04   -0.54269E-04  8688   0.237E-01    0.169E-01
DAV:   8    -0.373681672398E+03   -0.80040E-04   -0.82159E-05  6360   0.129E-01    0.184E-01
DAV:   9    -0.373681994745E+03   -0.32235E-03   -0.41740E-04  7904   0.249E-01    0.256E-01
DAV:  10    -0.373682095042E+03   -0.10030E-03   -0.16234E-04  6576   0.185E-01    0.272E-01
DAV:  11    -0.373681876577E+03    0.21846E-03   -0.21694E-05  4368   0.136E-01    0.261E-01
DAV:  12    -0.373681833508E+03    0.43069E-04   -0.40675E-05  4872   0.625E-02    0.254E-01
DAV:  13    -0.373681803059E+03    0.30449E-04   -0.10438E-05  3936   0.555E-02    0.249E-01
DAV:  14    -0.373681709954E+03    0.93105E-04   -0.28945E-05  4712   0.595E-02    0.227E-01
DAV:  15    -0.373681666465E+03    0.43489E-04   -0.30004E-05  4512   0.496E-02    0.215E-01
DAV:  16    -0.373681644342E+03    0.22123E-04   -0.10704E-05  3960   0.447E-02    0.210E-01
DAV:  17    -0.373681597018E+03    0.47325E-04   -0.18755E-05  4304   0.531E-02    0.199E-01
DAV:  18    -0.373681524559E+03    0.72459E-04   -0.44917E-05  5000   0.554E-02    0.178E-01
DAV:  19    -0.373681492183E+03    0.32376E-04   -0.25129E-05  4232   0.413E-02    0.168E-01
DAV:  20    -0.373681436575E+03    0.55608E-04   -0.20535E-05  4128   0.555E-02    0.153E-01
DAV:  21    -0.373681323699E+03    0.11288E-03   -0.79363E-05  5392   0.822E-02    0.121E-01
DAV:  22    -0.373681313747E+03    0.99527E-05   -0.44281E-05  4664   0.458E-02
   1 F= -.37368131E+03 E0= -.37368131E+03  d E =-.332333E-17

KSn2F5, as DFT relaxed it:
P1; a 7.170, b 9.695, c 12.392, α 90.2, β 90.7, γ 90.5
K 0.495 0.001 0.494
K 0.507 0.029 0.160
K 0.014 0.003 0.660
K 0.002 0.007 0.993
K 0.007 0.979 0.326
K 0.502 0.977 0.834
Sn 0.652 0.675 0.331
Sn 0.678 0.671 0.996
Sn 0.344 0.330 0.326
Sn 0.160 0.675 0.154
Sn 0.168 0.670 0.820
Sn 0.175 0.665 0.497
Sn 0.823 0.323 0.480
Sn 0.863 0.332 0.166
Sn 0.848 0.325 0.824
Sn 0.678 0.670 0.657
Sn 0.339 0.332 0.996
Sn 0.328 0.327 0.671
F 0.915 0.295 0.988
F 0.677 0.878 0.019
F 0.643 0.882 0.320
F 0.567 0.298 0.110
F 0.674 0.275 0.327
F 0.419 0.287 0.498
F 0.332 0.121 0.326
F 0.185 0.276 0.158
F 0.225 0.720 0.328
F 0.199 0.881 0.147
F 0.176 0.873 0.505
F 0.142 0.877 0.829
F 0.066 0.281 0.602
F 0.153 0.268 0.815
F 0.001 0.714 0.659
F 0.040 0.293 0.370
F 0.896 0.723 0.213
F 0.878 0.706 0.439
F 0.856 0.124 0.167
F 0.821 0.116 0.494
F 0.826 0.117 0.814
F 0.736 0.717 0.834
F 0.685 0.878 0.651
F 0.557 0.290 0.876
F 0.508 0.715 0.485
F 0.384 0.724 0.708
F 0.396 0.724 0.936
F 0.370 0.120 0.673
F 0.330 0.123 0.989
F 0.991 0.714 0.002
K has 7 to 10 F at 2.58–3.14 Å; Sn has 3 to 5 F at 2.02–2.43 Å.

The relaxation of KSn2F5 on the coarser k-mesh, printed by the script:
step   energy/eV  volume/Å³  force/(eV/Å)  pressure/GPa  cycles
   1  -551.36807    900.487        0.0918        -0.957      13
   2   -551.4268    886.542        0.1016        -0.745      11
   3  -551.51021    864.378        0.1141        -0.153      14
   4  -551.52024    853.774        0.0924         0.275      18
   5  -551.54719    857.037        0.1322         0.078      15
   6  -551.56715    858.825        0.3192        -0.104      15
   7  -551.57701    862.879        0.2157        -0.136      17
   8  -551.59745    863.595        0.1405        -0.302      16
   9  -551.58217    857.945        0.3912         0.081      14
  10  -551.59028    854.157        0.1835         0.234      14
  11  -551.62885    856.825        0.1343         0.049      16
  12  -551.60096    855.917        0.3734           0.3      14
  13  -551.64186     858.12        0.0885         0.101      13
  14  -551.64829    860.191        0.1694         0.024      15
  15  -551.65417    860.884        0.1062             0      19
  16  -551.65809    858.964        0.1115        -0.007      19
  17  -551.65812    858.964        0.1154        -0.035      12
  18  -551.64058    875.939        0.1112        -0.409      14
  19  -551.67378    860.158        0.0421         0.006      13
  20  -551.67611    861.296        0.0328         0.016      16

VASP's OSZICAR for KSn2F5, on the final 3×3×2 k-mesh:
       N       E                     dE             d eps       ncg     rms          rms(c)
DAV:   1    -0.581498556480E+03   -0.58150E+03   -0.22020E+02 10089   0.350E+02    0.344E+01
DAV:   2    -0.551781216683E+03    0.29717E+02   -0.78505E+01 10188   0.104E+02    0.829E+00
DAV:   3    -0.551817092021E+03   -0.35875E-01   -0.21214E+01 10620   0.374E+01    0.493E+00
DAV:   4    -0.551757611169E+03    0.59481E-01   -0.34291E+00  9900   0.194E+01    0.137E+00
DAV:   5    -0.551696768504E+03    0.60843E-01   -0.46246E-01 10764   0.803E+00    0.973E-01
DAV:   6    -0.551682661367E+03    0.14107E-01   -0.13424E-01 10692   0.372E+00    0.788E-01
DAV:   7    -0.551680956819E+03    0.17045E-02   -0.45111E-02 10458   0.235E+00    0.479E-01
DAV:   8    -0.551677087419E+03    0.38694E-02   -0.12681E-02 10800   0.121E+00    0.165E-01
DAV:   9    -0.551677260464E+03   -0.17304E-03   -0.85232E-03 10305   0.684E-01    0.138E-01
DAV:  10    -0.551677337112E+03   -0.76648E-04   -0.11662E-03  9576   0.408E-01    0.101E-01
DAV:  11    -0.551677377744E+03   -0.40632E-04   -0.18402E-04  7335   0.208E-01    0.804E-02
DAV:  12    -0.551677460557E+03   -0.82813E-04   -0.24763E-04  7866   0.176E-01    0.300E-02
DAV:  13    -0.551677465597E+03   -0.50398E-05   -0.61221E-05  5031   0.117E-01
   1 F= -.55167747E+03 E0= -.55167747E+03  d E =-.367668E-25

K2SnF4, as DFT relaxed it:
Fdd2; a 12.117, b 14.192, c 6.433, α 90.0, β 90.0, γ 90.0
K 16b 0.559 0.783 0.281
Sn 8a 0.750 0.750 0.714
F 16b 0.607 0.957 0.203
F 16b 0.671 0.887 0.780
K has 5 F at 2.58–2.69 Å; Sn has 4 F at 2.10–2.21 Å.

The relaxation of K2SnF4 on the coarser k-mesh, printed by the script:
step   energy/eV  volume/Å³  force/(eV/Å)  pressure/GPa  cycles
   1  -142.05396     283.76        0.0657        -0.443      11
   2  -142.06546    278.115        0.0613        -0.038      11
   3  -142.08622    276.068         0.031         0.054      10
   4  -142.09317    276.047        0.0242         0.024      12
   5  -142.09353     276.56        0.0056        -0.046      13

VASP's OSZICAR for K2SnF4, on the final 5×4×4 k-mesh:
       N       E                     dE             d eps       ncg     rms          rms(c)
DAV:   1    -0.142059362861E+03   -0.14206E+03   -0.27114E+00 10796   0.240E+01    0.124E+00
DAV:   2    -0.142085912310E+03   -0.26549E-01   -0.31514E-01 12556   0.452E+00    0.104E+00
DAV:   3    -0.142090378800E+03   -0.44665E-02   -0.19423E-02 12884   0.170E+00    0.732E-01
DAV:   4    -0.142094171033E+03   -0.37922E-02   -0.15092E-02 12412   0.974E-01    0.158E-01
DAV:   5    -0.142094131064E+03    0.39968E-04   -0.14448E-03 12949   0.402E-01    0.131E-01
DAV:   6    -0.142094016917E+03    0.11415E-03   -0.22813E-04 11188   0.141E-01    0.664E-02
DAV:   7    -0.142093970302E+03    0.46615E-04   -0.43492E-05  8973   0.764E-02    0.106E-02
DAV:   8    -0.142093919728E+03    0.50574E-04   -0.19622E-05  8196   0.460E-02    0.845E-03
DAV:   9    -0.142093917543E+03    0.21848E-05   -0.19342E-06  5108   0.310E-02
   1 F= -.14209392E+03 E0= -.14209392E+03  d E =-.338943E-18

K3SnF7, as DFT relaxed it:
P4/mbm; a 7.850, b 7.850, c 5.785, α 90.0, β 90.0, γ 90.0
K 4h 0.312 0.812 0.500
K 2a 0.500 0.500 0.000
Sn 2d 0.000 0.500 0.000
F 8k 0.120 0.620 0.750
F 2b 0.000 0.000 0.500
F 4g 0.677 0.177 0.000
K has 10 or 14 F at 2.58–3.45 Å; Sn has 6 F at 1.96 Å.

The relaxation of K3SnF7 on the coarser k-mesh, printed by the script:
step   energy/eV  volume/Å³  force/(eV/Å)  pressure/GPa  cycles
   1  -202.47327     366.36        0.0582         -0.93       8
   2  -202.49721    359.079        0.0535        -0.301      14
   3  -202.50188    356.489        0.0036         0.036      11

VASP's OSZICAR for K3SnF7, on the final 4×3×3 k-mesh:
       N       E                     dE             d eps       ncg     rms          rms(c)
DAV:   1    -0.202513055409E+03   -0.20251E+03   -0.37224E+00  3848   0.271E+01    0.248E+00
DAV:   2    -0.202509531331E+03    0.35241E-02   -0.33408E-01  4304   0.686E+00    0.189E+00
DAV:   3    -0.202507783232E+03    0.17481E-02   -0.46302E-02  4304   0.342E+00    0.115E+00
DAV:   4    -0.202509089814E+03   -0.13066E-02   -0.12523E-02  4288   0.868E-01    0.340E-01
DAV:   5    -0.202509348823E+03   -0.25901E-03   -0.71105E-04  4320   0.315E-01    0.183E-01
DAV:   6    -0.202509279634E+03    0.69189E-04   -0.11967E-04  3760   0.179E-01    0.979E-02
DAV:   7    -0.202509283466E+03   -0.38317E-05   -0.11089E-04  3336   0.213E-01    0.309E-02
DAV:   8    -0.202509273427E+03    0.10039E-04   -0.49856E-06  1960   0.621E-02    0.139E-02
DAV:   9    -0.202509273156E+03    0.27060E-06   -0.15281E-05  2160   0.337E-02
   1 F= -.20250927E+03 E0= -.20250927E+03  d E =-.155999E-14

K2Zn3F8, as DFT relaxed it:
C2/m; a 12.263, b 6.280, c 5.325, α 90.0, β 109.2, γ 90.0
K 4i 0.726 0.000 0.669
Zn 2c 0.000 0.000 0.500
Zn 4g 0.000 0.740 0.000
F 4i 0.896 0.500 0.026
F 4i 0.908 0.000 0.096
F 8j 0.593 0.719 0.383
K has 6 F at 2.54–2.71 Å; Zn has 6 F at 2.00–2.14 Å.

The relaxation of K2Zn3F8 on the coarser k-mesh, printed by the script:
step  energy/eV  volume/Å³  force/(eV/Å)  pressure/GPa  cycles
   1   -99.9681    197.334        0.0584        -0.695      11
   2  -99.97852    193.412        0.0623         0.288      14
   3  -99.98018    193.664        0.0076         0.116      12

VASP's OSZICAR for K2Zn3F8, on the final 5×4×4 k-mesh:
       N       E                     dE             d eps       ncg     rms          rms(c)
DAV:   1    -0.100016342449E+03   -0.10002E+03   -0.29536E+00  6668   0.223E+01    0.155E+00
DAV:   2    -0.999790596698E+02    0.37283E-01   -0.30818E-01  6304   0.229E+01    0.608E-01
DAV:   3    -0.999812006761E+02   -0.21410E-02   -0.44475E-02  7496   0.242E+00    0.297E-01
DAV:   4    -0.999805209599E+02    0.67972E-03   -0.34678E-03  6936   0.187E+00    0.120E-01
DAV:   5    -0.999801588784E+02    0.36208E-03   -0.77090E-04  7184   0.545E-01    0.373E-02
DAV:   6    -0.999801790035E+02   -0.20125E-04   -0.47845E-05  7112   0.137E-01    0.289E-02
DAV:   7    -0.999801722172E+02    0.67863E-05   -0.29725E-05  4976   0.177E-01    0.484E-03
DAV:   8    -0.999801692379E+02    0.29793E-05   -0.49738E-06  3672   0.110E-01
   1 F= -.99980169E+02 E0= -.99980169E+02  d E =-.779989E-35
